# Phonons of NpP2 in DFT: Np4P3Cl7

Calculated with VASP (r²SCAN+rVV10) and phonopy.

## The displacements

| Run | Atom | Displacement (Å) | Energy above the undisplaced cell (meV) | Restoring force over displacement (eV/Å²) | Electronic steps |
| --- | --- | --- | --- | --- | --- |
| 1 | P 1 | −0.0140 −0.0047 0.0135 | 1.32 | 6.825 | 39 |
| 2 | P 6 | −0.0140 −0.0047 0.0135 | 1.24 | 6.754 | 39 |
| 3 | P 6 | 0.0047 −0.0140 −0.0135 | 1.67 | 7.688 | 48 |
| 4 | P 11 | −0.0140 −0.0047 0.0135 | 0.88 | 6.469 | 44 |
| 5 | P 11 | 0.0047 −0.0140 −0.0135 | 2.04 | 6.949 | 45 |
| 6 | P 11 | 0.0047 −0.0140 0.0135 | 1.91 | 7.551 | 42 |
| 7 | P 31 | −0.0140 −0.0047 0.0135 | 1.55 | 7.898 | 54 |
| 8 | Np 41 | −0.0140 −0.0047 0.0135 | 3.23 | 13.378 | 39 |
| 9 | Np 46 | −0.0140 −0.0047 0.0135 | 1.46 | 9.401 | 39 |
| 10 | Np 51 | −0.0140 −0.0047 0.0135 | 2.51 | 10.341 | 44 |
| 11 | Np 51 | 0.0047 −0.0140 −0.0135 | 1.84 | 11.054 | 59 |
| 12 | P 1 | 0.0140 0.0047 −0.0135 | 1.43 | 6.810 | 40 |
| 13 | P 6 | 0.0140 0.0047 −0.0135 | 1.52 | 6.886 | 47 |
| 14 | P 6 | −0.0047 0.0140 0.0135 | 1.40 | 7.550 | 43 |
| 15 | P 11 | 0.0140 0.0047 −0.0135 | 1.63 | 6.309 | 43 |
| 16 | P 11 | −0.0047 0.0140 0.0135 | 0.72 | 7.187 | 43 |
| 17 | P 11 | −0.0047 0.0140 −0.0135 | 1.19 | 7.650 | 40 |
| 18 | P 31 | 0.0140 0.0047 −0.0135 | 1.39 | 7.344 | 43 |
| 19 | Np 41 | 0.0140 0.0047 −0.0135 | 2.10 | 13.457 | 43 |
| 20 | Np 46 | 0.0140 0.0047 −0.0135 | 2.31 | 9.341 | 39 |
| 21 | Np 51 | 0.0140 0.0047 −0.0135 | 1.65 | 10.460 | 45 |
| 22 | Np 51 | −0.0047 0.0140 0.0135 | 2.51 | 10.844 | 43 |

## The run that the report quotes

```
DAV:  37    -0.207187441157E+04   -0.10640E-04   -0.82953E-05 31600   0.236E-02    0.227E-02
DAV:  38    -0.207187441585E+04   -0.42837E-05   -0.26658E-05 20736   0.101E-02    0.172E-02
DAV:  39    -0.207187441818E+04   -0.23306E-05   -0.20504E-06 14176   0.461E-03    0.119E-02
DAV:  40    -0.207187442215E+04   -0.39681E-05   -0.19957E-06 13264   0.607E-03    0.665E-03
DAV:  41    -0.207187442564E+04   -0.34857E-05   -0.26710E-06 17352   0.608E-03    0.653E-03
DAV:  42    -0.207187442910E+04   -0.34622E-05   -0.43347E-06 17144   0.488E-03    0.688E-03
DAV:  43    -0.207187443049E+04   -0.13941E-05   -0.14091E-06 12496   0.290E-03
   1 F= -.20718744E+04 E0= -.20717993E+04  d E =-.150262E+00  mag=    58.9473
```

```
  FREE ENERGIE OF THE ION-ELECTRON SYSTEM (eV)
  ---------------------------------------------------
  free  energy   TOTEN  =     -2071.87443049 eV

  energy  without entropy=    -2071.72416822  energy(sigma->0) =    -2071.79929936
 POSITION                                       TOTAL-FORCE (eV/Angst)
 -----------------------------------------------------------------------------------
      0.00000     -5.44596     -0.71989         0.000230      0.000513     -0.010391
      0.00000    -10.89191     -0.71989         0.001612      0.001081     -0.007551
     -2.72298     -8.16894      7.12827         0.001353     -0.000493     -0.009965
     -2.72298    -13.61489      7.12827         0.002934      0.001192     -0.010736
      2.72298     -8.16894      7.12827         0.002113      0.000263     -0.009615
      0.00000    -13.61489      5.00092         0.006112      0.024384      0.001917
     -5.44595     -2.72298      5.00092        -0.000025     -0.000926      0.011106
     -5.44595     -8.16894      5.00092        -0.001132      0.001509      0.011894
      2.72298    -10.89191     -2.84724        -0.000597     -0.000422      0.011271
      0.00000     -8.16894      5.00092         0.005648      0.006352      0.006721
      1.16091    -12.05282      2.20635        -0.010788      0.012309     -0.021251
     -1.56207     -9.32984     10.05451        -0.027043      0.028504      0.012420
     -4.28505     -6.60686      2.20635        -0.027585      0.028472      0.014033
     -4.28505    -12.05282      2.20635        -0.026904      0.027944      0.014485
      1.16091     -6.60686      2.20635        -0.027567      0.026079      0.012889
      1.16091    -15.17696      2.20635        -0.028950     -0.025225      0.014336
     -1.56207    -12.45398     10.05451        -0.028740     -0.026742      0.012856
     -4.28505     -9.73101      2.20635        -0.028598     -0.026612      0.014658
      1.16091     -4.28505      2.20635        -0.029009     -0.025977      0.013888
      1.16091     -9.73101      2.20635        -0.008508     -0.006090     -0.030374
     -3.88388    -14.77580     10.05451         0.027063      0.027735      0.012387
      1.56207     -9.32984     -5.64182         0.028999      0.028103      0.011923
     -1.16091     -6.60686      2.20635         0.028450      0.026476      0.011999
     -1.16091    -12.05282      2.20635         0.024457      0.022704      0.004505
     -3.88388     -9.32984     10.05451         0.028992      0.026514      0.012127
      1.56207     -7.00803     -5.64182         0.024793     -0.029360      0.011979
     -1.16091     -4.28505      2.20635         0.027792     -0.029255      0.012545
     -1.16091     -9.73101      2.20635         0.018470     -0.020714     -0.004038
     -3.88388     -7.00803     10.05451         0.026598     -0.029607      0.013889
     -3.88388    -12.45398     10.05451         0.024778     -0.029689      0.011751
     -0.00000    -10.89191      7.30315         0.009960      0.003381     -0.046506
     -2.72298     -8.16893     -0.54502        -0.000649     -0.001667      0.005879
     -5.44596     -5.44595      7.30315         0.001568      0.000302      0.007227
      2.72298     -8.16893     -0.54502        -0.000926     -0.000185      0.006834
      2.72298    -13.61489     -0.54502        -0.001067      0.001004      0.008905
      2.72298    -10.89191      5.00092         0.038746      0.002211      0.012715
      0.00000     -8.16894     -2.84724        -0.000279      0.000118      0.011156
     -2.72298     -5.44596      5.00092        -0.000120      0.000753      0.011309
     -2.72298    -10.89191      5.00092         0.054020      0.001869     -0.003611
     -2.72298    -16.33787      5.00092        -0.000370     -0.001505      0.011867
      0.01403    -10.88724      4.54624        -0.180425     -0.060420      0.149776
      0.00000    -16.33787      4.55971         0.000136      0.002766     -0.042239
     -5.44595     -5.44596      4.55971         0.010728     -0.000549     -0.040532
      2.72298     -8.16894     -3.28845         0.008856      0.000451     -0.042383
      0.00000     -5.44596      4.55971         0.001102      0.004258     -0.040749
      2.72298    -13.61489      4.27417         0.001702     -0.010317      0.040097
     -2.72298     -2.72298      4.27417         0.001848     -0.000225      0.037182
     -2.72298     -8.16893      4.27417         0.001494     -0.009625      0.040712
     -2.72298    -13.61489      4.27417         0.009927      0.013971      0.040521
      2.72298     -8.16893      4.27417         0.010788      0.014610      0.040099
      0.00000    -13.61489      7.80161        -0.000941      0.008866     -0.038644
     -2.72298    -10.89191     -0.04656        -0.000275      0.000821     -0.035312
     -5.44596     -8.16893      7.80161        -0.001839      0.000087     -0.035761
      2.72298    -10.89191     -0.04656         0.003071     -0.000950     -0.035548
      0.00000     -8.16893      7.80161        -0.001253     -0.008704     -0.034894
     -0.00000     -2.72298     -0.04656        -0.008984      0.000281     -0.029851
      0.00000     -8.16893     -0.04656         0.001043      0.002834     -0.035306
     -2.72298     -5.44596      7.80161        -0.000600     -0.000863     -0.035533
     -2.72298    -10.89191      7.80161         0.008472     -0.000397     -0.043184
     -2.72298    -16.33787      7.80161        -0.000684     -0.002199     -0.035889
 -----------------------------------------------------------------------------------
    total drift:                                0.000153      0.000045     -0.000235
```

## Frequencies at the wave vectors that the supercell holds, in THz

(0.400, 0.200, −0.400): 2.00 2.10 2.38 2.47 2.51 2.56 2.92 2.97 3.28 3.53 3.68 3.73 4.50 4.85 5.25 6.40 6.55 6.77 6.88 7.12 7.28 7.38 7.44 7.59 7.65 7.87 7.93 8.17 8.30 8.43 8.56 8.62 8.84 8.90 9.70 10.21
